# A search for the first reaction for S227: MoXeO3

Its self-consistent runs, the preliminary ones and those for corrections included. Energies and band edges depend on the cutoff and k-points, and different programs and functionals share no zero
| Program | Functional | Cutoff (eV) | Cell | Å³/atom | k-points | Energy (eV) | Pressure (GPa) | Largest force (eV/Å) |
| --- | --- | --- | --- | --- | --- | --- | --- | --- |
| VASP | r2scan+rvv10 (spin) | 500 | Xe4 | 72.610 | 8 | −93.58586 |  | 0.0000 |
| VASP | r2scan+rvv10 | 600 | Xe4 | 57.810 | 4 | −93.69033 | −0.002 | 0.0000 |
| VASP | r2scan+rvv10 | 600 | Xe4 | 57.743 | 8 | −93.69119 | −0.000 | 0.0000 |
| VASP | r2scan+rvv10 | 600 | Xe4 | 57.743 | 16 | −93.69341 | −0.006 | 0.0000 |
| VASP | r2scan+rvv10 (spin) | 500 | Mo8O24 | 13.628 | 8 | −418.47208 |  | 0.2303 |
| VASP | r2scan+rvv10 | 600 | Mo8O24 | 12.760 | 5 | −418.72738 | 0.097 | 0.0213 |
| VASP | r2scan+rvv10 | 600 | Mo8O24 | 12.760 | 20 | −418.75493 | 0.045 | 0.0512 |
| VASP | r2scan+rvv10 (spin) | 500 | Xe2 | 71.312 | 8 | −46.79944 |  | 0.0000 |
| VASP | r2scan+rvv10 | 600 | Xe2 | 57.762 | 8 | −46.84561 | −0.001 | 0.0000 |
| VASP | r2scan+rvv10 | 600 | Xe2 | 57.739 | 8 | −46.84560 | 0.002 | 0.0000 |
| VASP | r2scan+rvv10 | 600 | Xe2 | 57.739 | 24 | −46.84673 | −0.006 | 0.0000 |
| VASP | r2scan+rvv10 (spin) | 500 | Mo4O12 | 13.665 | 10 | −209.17917 |  | 0.2299 |
| VASP | r2scan+rvv10 | 600 | Mo4O12 | 12.646 | 8 | −209.39444 | −0.119 | 0.0109 |
| VASP | r2scan+rvv10 | 600 | Mo4O12 | 12.620 | 8 | −209.39530 | 0.013 | 0.0112 |
| VASP | r2scan+rvv10 | 600 | Mo4O12 | 12.620 | 33 | −209.39897 | −0.002 | 0.0308 |
| VASP | r2scan+rvv10 (spin) | 500 | Mo4O12 | 12.693 | 10 | −208.95015 |  | 0.0631 |
| VASP | r2scan+rvv10 | 600 | Mo4O12 | 12.359 | 8 | −208.99247 | −0.015 | 0.0135 |
| VASP | r2scan+rvv10 | 600 | Mo4O12 | 12.359 | 32 | −209.00027 | −0.042 | 0.0364 |
| VASP | r2scan+rvv10 (spin) | 500 | Au4O2 | 17.711 | 8 | −208.76907 |  | 0.0000 |
| VASP | r2scan+rvv10 | 600 | Au4O2 | 17.403 | 8 | −208.79386 | 0.008 | 0.0000 |
| VASP | r2scan+rvv10 | 600 | Au4O2 | 17.403 | 19 | −208.80112 | −0.104 | 0.0000 |
| VASP | r2scan+rvv10 (spin) | 500 | Mo16O44 | 14.506 | 6 | −807.49900 |  | 0.3251 |
| VASP | r2scan+rvv10 (spin) | 600 | Mo16O44 | 14.674 | 6 | −807.84219 | −0.006 | 0.0300 |
| VASP | r2scan+rvv10 (spin) | 600 | Mo16O44 | 14.673 | 6 | −807.84218 | −0.016 | 0.0301 |
| VASP | r2scan+rvv10 (spin) | 500 | Mo16O44 | 14.674 | 8 | −807.51841 |  | 0.0961 |
| VASP | r2scan+rvv10 | 500 | Mo16O44 | 14.674 | 8 | −807.41122 |  | 0.0735 |
| VASP | r2scan+rvv10 (spin) | 500 | Mo16O44 | 14.674 | 8 | −807.50428 |  | 0.1048 |
| VASP | r2scan+rvv10 (spin) | 500 | Mo16O44 | 14.674 | 8 | −807.45642 |  | 0.0725 |
| VASP | r2scan+rvv10 (spin) | 500 | Mo16O44 | 14.674 | 8 | −807.45601 |  | 0.0728 |
| VASP | r2scan+rvv10 (spin) | 500 | Mo16O44 | 14.674 | 8 | −807.51859 |  | 0.0946 |
| VASP | r2scan+rvv10 (spin) | 500 | Mo16O44 | 14.674 | 8 | −807.51864 |  | 0.0951 |
| VASP | r2scan+rvv10 (spin) | 600 | Mo16O44 | 14.674 | 21 | −807.80134 | −0.017 | 0.0377 |
| VASP | r2scan+rvv10 (spin) | 600 | Mo16O44 | 14.674 | 21 | −807.80134 | −0.011 | 0.0377 |
| VASP | r2scan+rvv10 (spin) | 500 | Mo16O46 | 14.401 | 4 | −822.27199 |  | 0.4750 |
| VASP | r2scan+rvv10 (spin) | 600 | Mo16O46 | 14.043 | 6 | −822.72900 | −0.034 | 0.0158 |
| VASP | r2scan+rvv10 (spin) | 600 | Mo16O46 | 14.029 | 6 | −822.72842 | 0.020 | 0.0239 |
| VASP | r2scan+rvv10 (spin) | 500 | Mo16O46 | 14.043 | 9 | −822.56302 |  | 0.0480 |
| VASP | r2scan+rvv10 | 500 | Mo16O46 | 14.043 | 9 | −822.56299 |  | 0.0474 |
| VASP | r2scan+rvv10 (spin) | 500 | Mo16O46 | 14.043 | 9 | −822.56302 |  | 0.0461 |
| VASP | r2scan+rvv10 (spin) | 500 | Mo16O46 | 14.043 | 9 | −822.56302 |  | 0.0459 |
| VASP | r2scan+rvv10 (spin) | 500 | Mo16O46 | 14.043 | 9 | −822.56305 |  | 0.0451 |
| VASP | r2scan+rvv10 (spin) | 500 | Mo16O46 | 14.043 | 9 | −822.56306 |  | 0.0447 |
| VASP | r2scan+rvv10 | 600 | Mo16O46 | 14.043 | 21 | −822.72988 | −0.001 | 0.3047 |
| VASP | r2scan+rvv10 (spin) | 500 | Mo18O50 | 15.200 | 6 | −911.78116 |  | 0.5135 |
| VASP | r2scan+rvv10 (spin) | 600 | Mo18O50 | 14.729 | 6 | −912.45081 | −0.016 | 0.0238 |
| VASP | r2scan+rvv10 (spin) | 600 | Mo18O50 | 14.729 | 6 | −912.45085 | −0.014 | 0.0241 |
| VASP | r2scan+rvv10 (spin) | 500 | Mo18O50 | 14.729 | 8 | −912.09537 |  | 0.0886 |
| VASP | r2scan+rvv10 | 500 | Mo18O50 | 14.729 | 8 | −911.99238 |  | 0.0683 |
| VASP | r2scan+rvv10 (spin) | 500 | Mo18O50 | 14.729 | 8 | −912.09521 |  | 0.0876 |
| VASP | r2scan+rvv10 (spin) | 500 | Mo18O50 | 14.729 | 8 | −912.09084 |  | 0.0917 |
| VASP | r2scan+rvv10 (spin) | 500 | Mo18O50 | 14.729 | 10 | −912.06619 |  | 0.0913 |
| VASP | r2scan+rvv10 (spin) | 500 | Mo18O50 | 14.729 | 8 | −912.09509 |  | 0.0880 |
| VASP | r2scan+rvv10 (spin) | 500 | Mo18O50 | 14.729 | 8 | −912.09512 |  | 0.0875 |
| VASP | r2scan+rvv10 | 600 | Mo18O50 | 14.729 | 18 | −912.30134 | 0.010 | 0.0560 |
| VASP | r2scan+rvv10 (spin) | 500 | Mo17O47 | 13.622 | 5 | −859.38102 |  | 0.8182 |
